# Self-consistent phonons for S40: Sr2HSN

Its self-consistent runs, the preliminary ones and those for corrections included. Energies and band edges depend on the cutoff and k-points, and different programs and functionals share no zero. A gap that is reported also takes in k-points off these meshes
| Program | Functional | Cutoff (eV) | Cell | Å³/atom | k-points | Energy (eV) | Band edges on its mesh (eV) | Pressure (GPa) | Largest force (eV/Å) |
| --- | --- | --- | --- | --- | --- | --- | --- | --- | --- |
| Our DFT code | r2scan+rvv10 | 500 | Sr4N2H2S2 | 18.930 | 20 | −16840.80509 | 6.5782 9.0236 | −0.080 | 0.0346 |
| Our DFT code | r2scan+rvv10 | 500 | Sr4N2H2S2 | 18.909 | 20 | −16840.80527 | 6.5906 9.0323 | 0.005 | 0.0045 |
| Our DFT code | r2scan+rvv10 | 500 | Sr4N2H2S2 | 18.909 | 63 | −16840.80606 | 6.5902 9.0525 | 0.003 | 0.0043 |
| Our DFT code | r2scan+rvv10 | 500 | Sr4N2H2S2 | 18.909 | 30 | −16840.80647 | 6.5101 9.2095 | 0.002 | 0.0043 |
| Our DFT code | r2scan+rvv10 | 500 | Sr16N8H8S8 | 19.306 | 8 | −67359.74716 | 6.3857 9.0133 | −0.293 | 6.8440 |
| Our DFT code | r2scan+rvv10 | 500 | Sr16N8H8S8 | 19.306 | 8 | −67360.90665 | 6.3752 8.9784 | −0.117 | 5.8506 |
| Our DFT code | r2scan+rvv10 | 500 | Sr16N8H8S8 | 19.306 | 8 | −67360.31577 | 6.3353 8.9913 | −0.968 | 4.2205 |
| Our DFT code | r2scan+rvv10 | 500 | Sr16N8H8S8 | 19.306 | 8 | −67359.91020 | 6.3702 8.9792 | −0.709 | 8.5951 |
| Our DFT code | r2scan+rvv10 | 500 | Sr16N8H8S8 | 19.306 | 8 | −67359.71099 | 6.3436 8.9920 | 0.733 | 10.2958 |
| Our DFT code | r2scan+rvv10 | 500 | Sr16N8H8S8 | 19.306 | 8 | −67360.19089 | 6.3268 8.9827 | −0.398 | 8.8748 |
| Our DFT code | r2scan+rvv10 | 500 | Sr16N8H8S8 | 19.306 | 8 | −67360.61392 | 6.4672 9.0570 | −0.261 | 6.6833 |
| Our DFT code | r2scan+rvv10 | 500 | Sr16N8H8S8 | 19.306 | 8 | −67360.72802 | 6.3409 8.9927 | −0.711 | 3.4012 |
| Our DFT code | r2scan+rvv10 | 500 | Sr16N8H8S8 | 19.306 | 8 | −67360.46872 | 6.4174 9.0557 | −0.113 | 6.2390 |
| Our DFT code | r2scan+rvv10 | 500 | Sr16N8H8S8 | 19.306 | 8 | −67361.14482 | 6.3488 9.0211 | −1.033 | 3.4180 |
| Our DFT code | r2scan+rvv10 | 500 | Sr16N8H8S8 | 19.306 | 8 | −67360.98689 | 6.3993 9.0759 | −0.798 | 3.6684 |
| Our DFT code | r2scan+rvv10 | 500 | Sr16N8H8S8 | 19.306 | 8 | −67361.49608 | 6.3631 9.0338 | −0.877 | 3.2498 |
| Our DFT code | r2scan+rvv10 | 500 | Sr16N8H8S8 | 19.306 | 8 | −67360.14063 | 6.3666 9.0057 | −0.131 | 14.5960 |
| Our DFT code | r2scan+rvv10 | 500 | Sr16N8H8S8 | 19.306 | 8 | −67360.50468 | 6.4132 9.0088 | −1.157 | 3.4312 |
